# A search for the full decomposition for F1-1: KRbTlP3O9

Its self-consistent runs, the preliminary ones and those for corrections included. Energies and band edges depend on the cutoff and k-points, and different programs and functionals share no zero
| Program | Functional | Cutoff (eV) | Cell | Å³/atom | k-points | Energy (eV) | Pressure (GPa) | Largest force (eV/Å) |
| --- | --- | --- | --- | --- | --- | --- | --- | --- |
| VASP | r2scan+rvv10 (spin) | 500 | K4P4O12 | 15.108 | 8 | −186.92475 |  | 0.0706 |
| VASP | r2scan+rvv10 | 600 | K4P4O12 | 14.535 | 6 | −187.02253 | 0.037 | 0.0201 |
| VASP | r2scan+rvv10 | 600 | K4P4O12 | 14.535 | 28 | −187.02270 | −0.005 | 0.0200 |
| VASP | r2scan+rvv10 (spin) | 500 | Rb4P4O12 | 16.598 | 8 | −217.75120 |  | 0.0317 |
| VASP | r2scan+rvv10 | 600 | Rb4P4O12 | 16.068 | 6 | −217.81595 | 0.047 | 0.0150 |
| VASP | r2scan+rvv10 | 600 | Rb4P4O12 | 16.068 | 25 | −217.81622 | 0.028 | 0.0167 |
| VASP | r2scan+rvv10 (spin) | 500 | Tl8P8O24 | 16.238 | 4 | −710.46755 |  | 0.1203 |
| VASP | r2scan+rvv10 | 600 | Tl8P8O24 | 15.539 | 3 | −710.66073 | 0.056 | 0.0112 |
| VASP | r2scan+rvv10 | 600 | Tl8P8O24 | 15.539 | 9 | −710.66923 | −0.011 | 0.0132 |
| VASP | r2scan+rvv10 (spin) | 500 | K8P12 | 28.975 | 6 | −182.78656 |  | 0.0982 |
| VASP | r2scan+rvv10 | 600 | K8P12 | 27.932 | 4 | −182.87118 | 0.004 | 0.0022 |
| VASP | r2scan+rvv10 | 600 | K8P12 | 27.932 | 12 | −182.87178 | 0.035 | 0.0041 |
| VASP | r2scan+rvv10 (spin) | 500 | Rb4P6 | 32.323 | 7 | −122.27559 |  | 0.0528 |
| VASP | r2scan+rvv10 | 600 | Rb4P6 | 31.167 | 7 | −122.30456 | 0.040 | 0.0099 |
| VASP | r2scan+rvv10 | 600 | Rb4P6 | 31.167 | 18 | −122.30800 | 0.058 | 0.0127 |
| VASP | r2scan+rvv10 (spin) | 500 | K2P6Rb2 | 30.688 | 7 | −106.83887 |  | 0.0945 |
| VASP | r2scan+rvv10 | 600 | K2P6Rb2 | 29.663 | 7 | −106.87050 | 0.012 | 0.0127 |
| VASP | r2scan+rvv10 | 600 | K2P6Rb2 | 29.663 | 18 | −106.87903 | 0.026 | 0.0141 |
| VASP | r2scan+rvv10 (spin) | 500 | K4P6 | 28.838 | 8 | −91.40356 |  | 0.1030 |
| VASP | r2scan+rvv10 | 600 | K4P6 | 27.907 | 7 | −91.42689 | 0.022 | 0.0142 |
| VASP | r2scan+rvv10 | 600 | K4P6 | 27.895 | 8 | −91.43610 | −0.000 | 0.0071 |
| VASP | r2scan+rvv10 | 600 | K4P6 | 27.895 | 18 | −91.43638 | 0.027 | 0.0057 |
